# Tests for magnetic moments: Cs8Na8LiGaCuAgCl20

The nominal charges in Cs8Na8LiGaCuAgCl20 are Cs +1, Na +1, Li +1, Ga +1, Cu +1, Ag +1 and Cl -1.

Our DFT code, spin-polarised r²SCAN, polymorph F3 (state F3-1), seeded moments: parallel (some lines and columns)
Crystal: 40 atoms, lattice volume = 1154.241 Å³
Starting moments: Σ|m| = 40 μB on 40 of 40 sites
SCF iter   1: F=-97357.313807 eV  dr2=3.59e1  M=0.000 μB ∫|m|=3.666 μB
SCF iter   2: F=-97367.849193 eV  dr2=1.43e1  M=0.000 μB ∫|m|=2.657 μB
SCF iter  10: F=-97373.900450 eV  dr2=7.06e-5  M=0.000 μB ∫|m|=0.116 μB
SCF iter  18: F=-97373.900860 eV  dr2=1.68e-10  M=0.000 μB ∫|m|=0.000 μB
SCF converged after 18 iterations
Magnetization: 0.0000 μB (169.0000 up, 169.0000 down)
Absolute magnetization: 0.0001 μB (∫|ρ↑−ρ↓|, with the PAW one-centre terms)
E sigma→0 (E₀):  -97373.900860 eV

Our DFT code, spin-polarised r²SCAN, polymorph F3 (state F3-1), seeded moments: opposed 1 (some lines and columns)
Crystal: 40 atoms, lattice volume = 1154.241 Å³
Starting moments: Σ|m| = 40 μB on 40 of 40 sites
SCF iter   1: F=-97356.832260 eV  dr2=3.61e1  M=0.000 μB ∫|m|=3.987 μB
SCF iter   2: F=-97367.695791 eV  dr2=1.43e1  M=0.000 μB ∫|m|=3.061 μB
SCF iter  10: F=-97373.900469 eV  dr2=4.64e-5  M=0.000 μB ∫|m|=0.107 μB
SCF iter  19: F=-97373.900860 eV  dr2=6.89e-11  M=0.000 μB ∫|m|=0.000 μB
SCF converged after 19 iterations
Magnetization: 0.0000 μB (169.0000 up, 169.0000 down)
Absolute magnetization: 0.0001 μB (∫|ρ↑−ρ↓|, with the PAW one-centre terms)
E sigma→0 (E₀):  -97373.900860 eV

Our DFT code, spin-polarised r²SCAN, polymorph F3 (state F3-1), seeded moments: opposed 2 (some lines and columns)
Crystal: 40 atoms, lattice volume = 1154.241 Å³
Starting moments: Σ|m| = 40 μB on 40 of 40 sites
SCF iter   1: F=-97356.888125 eV  dr2=3.61e1  M=0.000 μB ∫|m|=3.838 μB
SCF iter   2: F=-97367.724855 eV  dr2=1.42e1  M=0.000 μB ∫|m|=2.927 μB
SCF iter  10: F=-97373.900445 eV  dr2=4.79e-5  M=0.000 μB ∫|m|=0.111 μB
SCF iter  19: F=-97373.900860 eV  dr2=8.66e-11  M=0.000 μB ∫|m|=0.000 μB
SCF converged after 19 iterations
Magnetization: 0.0000 μB (169.0000 up, 169.0000 down)
Absolute magnetization: 0.0001 μB (∫|ρ↑−ρ↓|, with the PAW one-centre terms)
E sigma→0 (E₀):  -97373.900860 eV

Our DFT code, spin-polarised r²SCAN, polymorph S227, seeded moments: parallel (some lines and columns)
Crystal: 40 atoms, lattice volume = 1110.887 Å³
Starting moments: Σ|m| = 40 μB on 40 of 40 sites
SCF iter   1: F=-97351.758445 eV  dr2=4.42e1  M=0.000 μB ∫|m|=3.690 μB
SCF iter   2: F=-97365.299609 eV  dr2=1.81e1  M=0.000 μB ∫|m|=2.667 μB
SCF iter  10: F=-97373.758771 eV  dr2=7.22e-5  M=0.000 μB ∫|m|=0.090 μB
SCF iter  18: F=-97373.759034 eV  dr2=4.12e-10  M=0.000 μB ∫|m|=0.000 μB
SCF converged after 18 iterations
Magnetization: 0.0000 μB (169.0000 up, 169.0000 down)
Absolute magnetization: 0.0000 μB (∫|ρ↑−ρ↓|, with the PAW one-centre terms)
E sigma→0 (E₀):  -97373.759034 eV

Our DFT code, spin-polarised r²SCAN, polymorph S227, seeded moments: opposed 1 (some lines and columns)
Crystal: 40 atoms, lattice volume = 1110.887 Å³
Starting moments: Σ|m| = 40 μB on 40 of 40 sites
SCF iter   1: F=-97351.116321 eV  dr2=4.46e1  M=0.000 μB ∫|m|=4.028 μB
SCF iter   2: F=-97365.145878 eV  dr2=1.80e1  M=0.000 μB ∫|m|=3.079 μB
SCF iter  10: F=-97373.758686 eV  dr2=7.64e-5  M=0.000 μB ∫|m|=0.097 μB
SCF iter  18: F=-97373.759034 eV  dr2=4.61e-10  M=0.000 μB ∫|m|=0.000 μB
SCF converged after 18 iterations
Magnetization: 0.0000 μB (169.0000 up, 169.0000 down)
Absolute magnetization: 0.0001 μB (∫|ρ↑−ρ↓|, with the PAW one-centre terms)
E sigma→0 (E₀):  -97373.759034 eV

Our DFT code, spin-polarised r²SCAN, polymorph S227, seeded moments: opposed 2 (some lines and columns)
Crystal: 40 atoms, lattice volume = 1110.887 Å³
Starting moments: Σ|m| = 40 μB on 40 of 40 sites
SCF iter   1: F=-97351.200677 eV  dr2=4.46e1  M=0.000 μB ∫|m|=3.829 μB
SCF iter   2: F=-97365.158663 eV  dr2=1.81e1  M=0.000 μB ∫|m|=2.924 μB
SCF iter  10: F=-97373.758698 eV  dr2=7.30e-5  M=0.000 μB ∫|m|=0.098 μB
SCF iter  19: F=-97373.759034 eV  dr2=1.31e-10  M=0.000 μB ∫|m|=0.000 μB
SCF converged after 19 iterations
Magnetization: 0.0000 μB (169.0000 up, 169.0000 down)
Absolute magnetization: 0.0000 μB (∫|ρ↑−ρ↓|, with the PAW one-centre terms)
E sigma→0 (E₀):  -97373.759034 eV

Our DFT code, spin-polarised r²SCAN, polymorph S250, seeded moments: parallel (some lines and columns)
Crystal: 40 atoms, lattice volume = 1181.226 Å³
Starting moments: Σ|m| = 40 μB on 40 of 40 sites
SCF iter   1: F=-97358.189374 eV  dr2=3.54e1  M=0.000 μB ∫|m|=3.678 μB
SCF iter   2: F=-97368.370901 eV  dr2=1.40e1  M=0.000 μB ∫|m|=2.662 μB
SCF iter  10: F=-97373.998793 eV  dr2=1.14e-4  M=0.000 μB ∫|m|=0.126 μB
SCF iter  18: F=-97373.999285 eV  dr2=6.21e-10  M=0.000 μB ∫|m|=0.000 μB
SCF converged after 18 iterations
Magnetization: 0.0000 μB (169.0000 up, 169.0000 down)
Absolute magnetization: 0.0000 μB (∫|ρ↑−ρ↓|, with the PAW one-centre terms)
E sigma→0 (E₀):  -97373.999285 eV

Our DFT code, spin-polarised r²SCAN, polymorph S250, seeded moments: opposed 1 (some lines and columns)
Crystal: 40 atoms, lattice volume = 1181.226 Å³
Starting moments: Σ|m| = 40 μB on 40 of 40 sites
SCF iter   1: F=-97357.673793 eV  dr2=3.56e1  M=0.000 μB ∫|m|=3.898 μB
SCF iter   2: F=-97368.196144 eV  dr2=1.40e1  M=0.000 μB ∫|m|=3.003 μB
SCF iter  10: F=-97373.998693 eV  dr2=1.06e-4  M=0.000 μB ∫|m|=0.128 μB
SCF iter  19: F=-97373.999285 eV  dr2=1.14e-10  M=0.000 μB ∫|m|=0.000 μB
SCF converged after 19 iterations
Magnetization: 0.0000 μB (169.0000 up, 169.0000 down)
Absolute magnetization: 0.0000 μB (∫|ρ↑−ρ↓|, with the PAW one-centre terms)
E sigma→0 (E₀):  -97373.999285 eV

Our DFT code, spin-polarised r²SCAN, polymorph S250, seeded moments: opposed 2 (some lines and columns)
Crystal: 40 atoms, lattice volume = 1181.226 Å³
Starting moments: Σ|m| = 40 μB on 40 of 40 sites
SCF iter   1: F=-97357.719400 eV  dr2=3.56e1  M=0.000 μB ∫|m|=3.840 μB
SCF iter   2: F=-97368.221674 eV  dr2=1.40e1  M=0.000 μB ∫|m|=2.937 μB
SCF iter  10: F=-97373.998750 eV  dr2=1.05e-4  M=0.000 μB ∫|m|=0.123 μB
SCF iter  19: F=-97373.999285 eV  dr2=1.16e-10  M=0.000 μB ∫|m|=0.000 μB
SCF converged after 19 iterations
Magnetization: 0.0000 μB (169.0000 up, 169.0000 down)
Absolute magnetization: 0.0000 μB (∫|ρ↑−ρ↓|, with the PAW one-centre terms)
E sigma→0 (E₀):  -97373.999285 eV

Our DFT code, spin-polarised r²SCAN, polymorph S353, seeded moments: parallel (some lines and columns)
Crystal: 40 atoms, lattice volume = 1192.891 Å³
Starting moments: Σ|m| = 40 μB on 40 of 40 sites
SCF iter   1: F=-97358.646012 eV  dr2=3.46e1  M=0.000 μB ∫|m|=3.674 μB
SCF iter   2: F=-97368.702027 eV  dr2=1.36e1  M=0.000 μB ∫|m|=2.667 μB
SCF iter  10: F=-97374.077718 eV  dr2=1.67e-4  M=0.000 μB ∫|m|=0.137 μB
SCF iter  18: F=-97374.078311 eV  dr2=1.09e-9  M=0.000 μB ∫|m|=0.000 μB
SCF converged after 18 iterations
Magnetization: 0.0000 μB (169.0000 up, 169.0000 down)
Absolute magnetization: 0.0000 μB (∫|ρ↑−ρ↓|, with the PAW one-centre terms)
E sigma→0 (E₀):  -97374.078311 eV

Our DFT code, spin-polarised r²SCAN, polymorph S353, seeded moments: opposed 1 (some lines and columns)
Crystal: 40 atoms, lattice volume = 1192.891 Å³
Starting moments: Σ|m| = 40 μB on 40 of 40 sites
SCF iter   1: F=-97358.101593 eV  dr2=3.49e1  M=0.000 μB ∫|m|=4.039 μB
SCF iter   2: F=-97368.517903 eV  dr2=1.36e1  M=0.000 μB ∫|m|=3.110 μB
SCF iter  10: F=-97374.077507 eV  dr2=1.65e-4  M=0.000 μB ∫|m|=0.151 μB
SCF iter  19: F=-97374.078311 eV  dr2=2.62e-10  M=0.000 μB ∫|m|=0.000 μB
SCF converged after 19 iterations
Magnetization: 0.0000 μB (169.0000 up, 169.0000 down)
Absolute magnetization: 0.0000 μB (∫|ρ↑−ρ↓|, with the PAW one-centre terms)
E sigma→0 (E₀):  -97374.078311 eV

Our DFT code, spin-polarised r²SCAN, polymorph S353, seeded moments: opposed 2 (some lines and columns)
Crystal: 40 atoms, lattice volume = 1192.891 Å³
Starting moments: Σ|m| = 40 μB on 40 of 40 sites
SCF iter   1: F=-97358.149179 eV  dr2=3.49e1  M=0.000 μB ∫|m|=3.863 μB
SCF iter   2: F=-97368.556090 eV  dr2=1.36e1  M=0.000 μB ∫|m|=2.979 μB
SCF iter  10: F=-97374.077516 eV  dr2=1.68e-4  M=0.000 μB ∫|m|=0.151 μB
SCF iter  19: F=-97374.078311 eV  dr2=2.80e-10  M=0.000 μB ∫|m|=0.000 μB
SCF converged after 19 iterations
Magnetization: 0.0000 μB (169.0000 up, 169.0000 down)
Absolute magnetization: 0.0000 μB (∫|ρ↑−ρ↓|, with the PAW one-centre terms)
E sigma→0 (E₀):  -97374.078311 eV

Our DFT code, spin-polarised r²SCAN, polymorph S383, seeded moments: parallel (some lines and columns)
Crystal: 40 atoms, lattice volume = 1176.215 Å³
Starting moments: Σ|m| = 40 μB on 40 of 40 sites
SCF iter   1: F=-97357.087935 eV  dr2=3.68e1  M=0.000 μB ∫|m|=3.703 μB
SCF iter   2: F=-97367.905354 eV  dr2=1.45e1  M=0.000 μB ∫|m|=2.680 μB
SCF iter  10: F=-97373.918411 eV  dr2=1.05e-4  M=0.000 μB ∫|m|=0.108 μB
SCF iter  18: F=-97373.918789 eV  dr2=7.02e-10  M=0.000 μB ∫|m|=0.000 μB
SCF converged after 18 iterations
Magnetization: 0.0000 μB (169.0000 up, 169.0000 down)
Absolute magnetization: 0.0000 μB (∫|ρ↑−ρ↓|, with the PAW one-centre terms)
E sigma→0 (E₀):  -97373.918789 eV

Our DFT code, spin-polarised r²SCAN, polymorph S383, seeded moments: opposed 1 (some lines and columns)
Crystal: 40 atoms, lattice volume = 1176.215 Å³
Starting moments: Σ|m| = 40 μB on 40 of 40 sites
SCF iter   1: F=-97356.551425 eV  dr2=3.71e1  M=0.000 μB ∫|m|=4.053 μB
SCF iter   2: F=-97367.733486 eV  dr2=1.45e1  M=0.000 μB ∫|m|=3.113 μB
SCF iter  10: F=-97373.918289 eV  dr2=1.03e-4  M=0.000 μB ∫|m|=0.119 μB
SCF iter  18: F=-97373.918789 eV  dr2=6.89e-10  M=0.000 μB ∫|m|=0.000 μB
SCF converged after 18 iterations
Magnetization: 0.0000 μB (169.0000 up, 169.0000 down)
Absolute magnetization: 0.0000 μB (∫|ρ↑−ρ↓|, with the PAW one-centre terms)
E sigma→0 (E₀):  -97373.918789 eV

Our DFT code, spin-polarised r²SCAN, polymorph S383, seeded moments: opposed 2 (some lines and columns)
Crystal: 40 atoms, lattice volume = 1176.215 Å³
Starting moments: Σ|m| = 40 μB on 40 of 40 sites
SCF iter   1: F=-97356.596890 eV  dr2=3.71e1  M=0.000 μB ∫|m|=3.874 μB
SCF iter   2: F=-97367.763344 eV  dr2=1.45e1  M=0.000 μB ∫|m|=2.963 μB
SCF iter  10: F=-97373.918303 eV  dr2=9.97e-5  M=0.000 μB ∫|m|=0.117 μB
SCF iter  18: F=-97373.918789 eV  dr2=6.79e-10  M=0.000 μB ∫|m|=0.000 μB
SCF converged after 18 iterations
Magnetization: 0.0000 μB (169.0000 up, 169.0000 down)
Absolute magnetization: 0.0000 μB (∫|ρ↑−ρ↓|, with the PAW one-centre terms)
E sigma→0 (E₀):  -97373.918789 eV

Our DFT code, spin-polarised r²SCAN, polymorph S412, seeded moments: parallel (some lines and columns)
Crystal: 40 atoms, lattice volume = 1109.658 Å³
Starting moments: Σ|m| = 40 μB on 40 of 40 sites
SCF iter   1: F=-97350.822708 eV  dr2=4.53e1  M=0.000 μB ∫|m|=3.659 μB
SCF iter   2: F=-97365.135488 eV  dr2=1.82e1  M=0.000 μB ∫|m|=2.664 μB
SCF iter  10: F=-97373.628466 eV  dr2=9.69e-5  M=0.000 μB ∫|m|=0.095 μB
SCF iter  18: F=-97373.628761 eV  dr2=5.83e-10  M=0.000 μB ∫|m|=0.000 μB
SCF converged after 18 iterations
Magnetization: 0.0000 μB (169.0000 up, 169.0000 down)
Absolute magnetization: 0.0000 μB (∫|ρ↑−ρ↓|, with the PAW one-centre terms)
E sigma→0 (E₀):  -97373.628761 eV

Our DFT code, spin-polarised r²SCAN, polymorph S412, seeded moments: opposed 1 (some lines and columns)
Crystal: 40 atoms, lattice volume = 1109.658 Å³
Starting moments: Σ|m| = 40 μB on 40 of 40 sites
SCF iter   1: F=-97350.727234 eV  dr2=4.50e1  M=0.000 μB ∫|m|=4.043 μB
SCF iter   2: F=-97364.880287 eV  dr2=1.83e1  M=0.000 μB ∫|m|=3.085 μB
SCF iter  10: F=-97373.628434 eV  dr2=8.27e-5  M=0.000 μB ∫|m|=0.095 μB
SCF iter  18: F=-97373.628761 eV  dr2=4.94e-10  M=0.000 μB ∫|m|=0.000 μB
SCF converged after 18 iterations
Magnetization: 0.0000 μB (169.0000 up, 169.0000 down)
Absolute magnetization: 0.0000 μB (∫|ρ↑−ρ↓|, with the PAW one-centre terms)
E sigma→0 (E₀):  -97373.628761 eV

Our DFT code, spin-polarised r²SCAN, polymorph S412, seeded moments: opposed 2 (some lines and columns)
Crystal: 40 atoms, lattice volume = 1109.658 Å³
Starting moments: Σ|m| = 40 μB on 40 of 40 sites
SCF iter   1: F=-97350.896950 eV  dr2=4.49e1  M=0.000 μB ∫|m|=3.934 μB
SCF iter   2: F=-97364.910512 eV  dr2=1.83e1  M=0.000 μB ∫|m|=2.996 μB
SCF iter  10: F=-97373.628403 eV  dr2=8.50e-5  M=0.000 μB ∫|m|=0.101 μB
SCF iter  19: F=-97373.628761 eV  dr2=1.81e-10  M=0.000 μB ∫|m|=0.000 μB
SCF converged after 19 iterations
Magnetization: 0.0000 μB (169.0000 up, 169.0000 down)
Absolute magnetization: 0.0000 μB (∫|ρ↑−ρ↓|, with the PAW one-centre terms)
E sigma→0 (E₀):  -97373.628761 eV

Our DFT code, spin-polarised r²SCAN, polymorph S423, seeded moments: parallel (some lines and columns)
Crystal: 40 atoms, lattice volume = 1160.419 Å³
Starting moments: Σ|m| = 40 μB on 40 of 40 sites
SCF iter   1: F=-97355.567452 eV  dr2=3.88e1  M=0.000 μB ∫|m|=3.701 μB
SCF iter   2: F=-97367.410220 eV  dr2=1.52e1  M=0.000 μB ∫|m|=2.672 μB
SCF iter  10: F=-97373.879465 eV  dr2=7.70e-5  M=0.000 μB ∫|m|=0.099 μB
SCF iter  18: F=-97373.879777 eV  dr2=3.02e-10  M=0.000 μB ∫|m|=0.000 μB
SCF converged after 18 iterations
Magnetization: 0.0000 μB (169.0000 up, 169.0000 down)
Absolute magnetization: 0.0000 μB (∫|ρ↑−ρ↓|, with the PAW one-centre terms)
E sigma→0 (E₀):  -97373.879777 eV

Our DFT code, spin-polarised r²SCAN, polymorph S423, seeded moments: opposed 1 (some lines and columns)
Crystal: 40 atoms, lattice volume = 1160.419 Å³
Starting moments: Σ|m| = 40 μB on 40 of 40 sites
SCF iter   1: F=-97355.164284 eV  dr2=3.90e1  M=0.000 μB ∫|m|=4.026 μB
SCF iter   2: F=-97367.243159 eV  dr2=1.52e1  M=0.000 μB ∫|m|=3.101 μB
SCF iter  10: F=-97373.879383 eV  dr2=5.86e-5  M=0.000 μB ∫|m|=0.108 μB
SCF iter  18: F=-97373.879777 eV  dr2=2.86e-10  M=0.000 μB ∫|m|=0.000 μB
SCF converged after 18 iterations
Magnetization: 0.0000 μB (169.0000 up, 169.0000 down)
Absolute magnetization: 0.0000 μB (∫|ρ↑−ρ↓|, with the PAW one-centre terms)
E sigma→0 (E₀):  -97373.879777 eV

Our DFT code, spin-polarised r²SCAN, polymorph S423, seeded moments: opposed 2 (some lines and columns)
Crystal: 40 atoms, lattice volume = 1160.419 Å³
Starting moments: Σ|m| = 40 μB on 40 of 40 sites
SCF iter   1: F=-97355.193091 eV  dr2=3.90e1  M=0.000 μB ∫|m|=3.881 μB
SCF iter   2: F=-97367.258438 eV  dr2=1.52e1  M=0.000 μB ∫|m|=2.969 μB
SCF iter  10: F=-97373.879425 eV  dr2=6.04e-5  M=0.000 μB ∫|m|=0.101 μB
SCF iter  18: F=-97373.879777 eV  dr2=3.04e-10  M=0.000 μB ∫|m|=0.000 μB
SCF converged after 18 iterations
Magnetization: 0.0000 μB (169.0000 up, 169.0000 down)
Absolute magnetization: 0.0000 μB (∫|ρ↑−ρ↓|, with the PAW one-centre terms)
E sigma→0 (E₀):  -97373.879777 eV
